# Excerpts of the magnetic runs: TbPrHf2F14 (part 1 of 3)

The nominal charges in TbPrHf2F14 are Tb +3, Pr +3, Hf +4 and F -1.

Starting structure, polymorph F1 (state F1-SQS), from a relaxation in r²SCAN+rVV10 that was later run again
atoms  volume (Å³ an atom)
36     15.385

Our DFT code, linear response in r²SCAN+U, polymorph F1, in a first state, with U in = Pr 4.0 eV, Tb 4.0 eV, cell repeated 2×1×1
Crystal: 72 atoms, lattice volume = 1107.713 Å³
Pr (atom 28 and its equivalents): n₀ = 2.1436, χ₀ = -0.0355 eV⁻¹, χ = -0.0338 eV⁻¹, U = 1.425 eV
Pr (atom 29 and its equivalents): n₀ = 2.1436, χ₀ = -0.0355 eV⁻¹, χ = -0.0338 eV⁻¹, U = 1.425 eV
Tb (atom 30 and its equivalents): n₀ = 8.0100, χ₀ = -0.0137 eV⁻¹, χ = -0.0135 eV⁻¹, U = 1.136 eV
Tb (atom 31 and its equivalents): n₀ = 8.0100, χ₀ = -0.0137 eV⁻¹, χ = -0.0135 eV⁻¹, U = 1.136 eV

Mean energy of the shell's filled levels (eV), polymorph F1, and the U at which r²SCAN+U meets HSE06: U in + (HSE06 − at U in) / (at U in + 1 − at U in)
element  measured from                      HSE06  at U in  at U in + 1  U (eV)
Pr       the mean of the filled F p levels  3.904  2.559    2.045        1.39
Tb       the mean of the filled F p levels  0.243  -0.482   -1.029       2.67

Our DFT code, linear response in r²SCAN+U, polymorph F1, in the lowest state of the search below, with U in = Pr 1.39 eV, Tb 2.67 eV, cell repeated 2×1×1
Crystal: 72 atoms, lattice volume = 1107.713 Å³
The response gave no U.

Mean energy of the shell's filled levels (eV), polymorph F1, and the U at which r²SCAN+U meets HSE06: U in + (HSE06 − at U in) / (at U in + 1 − at U in)
element  measured from                      HSE06  at U in  at U in + 1  U (eV)
Pr       the mean of the filled F p levels  3.904  3.901    3.387        1.38
Tb       the mean of the filled F p levels  0.243  0.248    -0.303       2.68

U by element, polymorph F1. The U used comes from the state before the last search, as the mean over that element's sites, and the last column is how far it moves when recalculated in that search's lowest state
element  U used (eV)  from              change (eV)
Pr       1.39         matched to HSE06  -0.01
Tb       2.67         matched to HSE06  0.01

Occupation-matrix control in r²SCAN+U, polymorph F1, Pr with 2 electrons: 37 of 37 starts converged (its two orbital bases give 37 distinct high-spin fillings), and the lowest 10 are listed.
  
start                          above lowest (eV an ion)  gap (eV)  moments (μB)
↑ x3 y(z2-x2), ↓ none          0.0000                    2.54      Pr +1.90,+1.90 Tb +5.89,+5.89
↑ yz2 x(x2-3y2), ↓ none        0.0000                    2.54      Pr +1.90,+1.90 Tb +5.89,+5.89
↑ y3 z3, ↓ none                0.0000                    2.54      Pr +1.90,+1.90 Tb +5.89,+5.89
↑ x3 z3, ↓ none                0.0000                    2.54      Pr +1.90,+1.90 Tb +5.89,+5.89
↑ y(z2-x2) xyz, ↓ none         0.0000                    2.54      Pr +1.90,+1.90 Tb +5.89,+5.89
↑ x3 z(x2-y2), ↓ none          0.0000                    2.54      Pr +1.90,+1.90 Tb +5.89,+5.89
↑ z(x2-y2) xyz, ↓ none         0.0000                    2.54      Pr +1.90,+1.90 Tb +5.89,+5.89
↑ x(x2-3y2) y(3x2-y2), ↓ none  0.0118                    2.51      Pr +1.90,+1.90 Tb +5.89,+5.89
↑ x(y2-z2) xyz, ↓ none         0.0217                    2.52      Pr +1.90,+1.90 Tb +5.89,+5.89
↑ y3 x(y2-z2), ↓ none          0.0252                    2.53      Pr +1.90,+1.90 Tb +5.89,+5.89

Occupation-matrix control in r²SCAN+U, polymorph F1, Tb with 8 electrons: 11 of 11 starts converged (its two orbital bases give 11 distinct high-spin fillings), and the lowest 10 are listed. Heights are counted from the state that the search began with, which lies below them all.
  
start                                                       above lowest (eV an ion)  gap (eV)  moments (μB)
↑ z3 xz2 yz2 z(x2-y2) xyz x(x2-3y2) y(3x2-y2), ↓ yz2        0.0019                    2.54      Pr +1.90,+1.90 Tb +5.89,+5.89
↑ x3 y3 z3 x(y2-z2) y(z2-x2) z(x2-y2) xyz, ↓ y(z2-x2)       0.0021                    2.54      Pr +1.90,+1.90 Tb +5.89,+5.89
↑ z3 xz2 yz2 z(x2-y2) xyz x(x2-3y2) y(3x2-y2), ↓ xz2        0.0495                    2.49      Pr +1.90,+1.90 Tb +5.89,+5.89
↑ x3 y3 z3 x(y2-z2) y(z2-x2) z(x2-y2) xyz, ↓ x(y2-z2)       0.0501                    2.49      Pr +1.90,+1.90 Tb +5.89,+5.89
↑ x3 y3 z3 x(y2-z2) y(z2-x2) z(x2-y2) xyz, ↓ z(x2-y2)       0.0883                    2.44      Pr +1.90,+1.90 Tb +5.89,+5.89
↑ x3 y3 z3 x(y2-z2) y(z2-x2) z(x2-y2) xyz, ↓ xyz            0.1102                    2.40      Pr +1.90,+1.90 Tb +5.89,+5.89
↑ x3 y3 z3 x(y2-z2) y(z2-x2) z(x2-y2) xyz, ↓ z3             0.2036                    2.12      Pr +1.90,+1.90 Tb +5.89,+5.89
↑ x3 y3 z3 x(y2-z2) y(z2-x2) z(x2-y2) xyz, ↓ x3             0.2150                    2.11      Pr +1.90,+1.90 Tb +5.89,+5.89
↑ x3 y3 z3 x(y2-z2) y(z2-x2) z(x2-y2) xyz, ↓ y3             0.2267                    2.09      Pr +1.90,+1.90 Tb +5.89,+5.89
↑ z3 xz2 yz2 z(x2-y2) xyz x(x2-3y2) y(3x2-y2), ↓ y(3x2-y2)  0.2527                    2.07      Pr +1.90,+1.90 Tb +5.89,+5.89

U-ramping in r²SCAN+U, polymorph F1
share of U  E (eV)         gap (eV)
0           -119486.82231  0.618
0.1         -119486.88327  0.777
0.2         -119486.81369  0.973
0.4         -119486.67795  1.367
0.6         -119486.5463   1.761
0.8         -119486.41856  2.154
1           -119486.29445  2.535

The routes to the ground state at that U, polymorph F1. Each is named for its start, which the run is free to leave. The fillings tried have the nominal charge's count of electrons, or one within an electron of it. Where none of them beat the state that the search began with, an element's lowest filling is that state's
route                          E (eV)         gap (eV)  moments (μB)
lowest of all                  -119486.2953   2.52      Pr -1.90,-1.90 Tb +5.89,+5.89
each element's lowest filling  -119486.29505  2.537     Pr +1.90,+1.90 Tb +5.89,+5.89
Our code's search              -119486.2953   2.52      Pr -1.90,-1.90 Tb +5.89,+5.89
U-ramping                      -119486.29445  2.535     Pr +1.90,+1.90 Tb +5.89,+5.89

Unlike fillings after relaxation of the cell and atoms in r²SCAN+U+D4, polymorph F1. The spin orders are calculated on filling 1
state      atoms  volume (Å³ an atom)  space group  E (eV)         gap (eV)  moments (μB)
filling 1  36     15.685               P-1          -119487.79844  2.531     Pr +1.90,+1.90 Tb +5.90,+5.90
filling 2  36     15.694               P1           -119487.77534  2.516     Pr +1.90,+1.90 Tb +5.90,+5.89
filling 3  36     15.688               P1           -119487.77538  2.517     Pr +1.90,+1.90 Tb +5.90,+5.89

The same in HSE06+D4, polymorph F1
state      E (eV)         gap (eV)  moments (μB)
filling 1  -119350.96951  5.216     Pr +1.90,-1.90 Tb +5.89,+5.89
filling 3  -119350.94675  5.189     Pr +1.90,-1.90 Tb +5.89,+5.89

The primitive cell to which the supercells and wavevectors below refer, and its spins, polymorph F1
a =   5.6855   0.0002  -0.0000  (Å; length 5.685)
b =   0.0131   9.1336   0.0043  (Å; length 9.134)
c =   0.0138   3.3457  10.8753  (Å; length 11.378)
element  fractional position   moment (μB)
Pr       0.2427 0.5797 0.7343  +1.90
Pr       0.7578 0.4210 0.2652  +1.90
Tb       0.2588 0.0792 0.2340  +5.90
Tb       0.7417 0.9216 0.7655  +5.90

Collinear spin orders in r²SCAN+U, polymorph F1, with the occupation matrices held (which in tests changed such energies by up to about a third): the lowest 14 of 34, each against parallel spins in its own supercell (rows of the matrix on the primitive cell)
supercell    spins     above parallel (meV a primitive cell)  gap (eV)
100/010/001  uudd      -0.305                                 2.53
100/011/002  ududdudu  -0.302                                 2.53
100/010/002  uudddduu  -0.302                                 2.53
100/010/002  ududdudu  -0.302                                 2.53
100/020/001  uudddduu  -0.300                                 2.53
100/011/002  uudddduu  -0.297                                 2.53
100/020/001  ududdudu  -0.294                                 2.54
100/010/001  udud      -0.287                                 2.54
101/011/002  uudddduu  -0.201                                 2.53
101/010/002  ududdudu  -0.199                                 2.53
110/020/001  ududdudu  -0.198                                 2.53
200/010/001  uudddduu  -0.197                                 2.53
101/011/002  ududdudu  -0.191                                 2.53
101/011/002  uduududu  -0.172                                 2.53

The order that is called the lowest from here on, polymorph F1
uudd in 100/010/001


Our DFT code, HSE06, polymorph F1, the lowest order, run in supercell 100/010/002
Crystal: 72 atoms, lattice volume = 1129.316 Å³
Magnetization: -16.0000 μB (356.0000 up, 372.0000 down)
Absolute magnetization: 32.2367 μB (∫|ρ↑−ρ↓|, with the PAW one-centre terms)
E sigma→0 (E₀):  -238695.895855 eV

Our DFT code, HSE06, polymorph F1, a rival (uudddduu in 100/010/002), run in supercell 100/010/002
Crystal: 72 atoms, lattice volume = 1129.316 Å³
Magnetization: -8.0000 μB (360.0000 up, 368.0000 down)
Absolute magnetization: 32.2385 μB (∫|ρ↑−ρ↓|, with the PAW one-centre terms)
E sigma→0 (E₀):  -238695.895785 eV

That rival above the lowest order, polymorph F1. It is the closest among the orders that fit one supercell with the lowest, kept their moments before the hybrid and differ from it in the fitted pairs' alignments. The hybrid's difference is rounded to a hundredth of a meV
functional  meV a primitive cell
r²SCAN+U    0.003
HSE06       0.040
other orders that lie below that rival in r²SCAN+U and weren't run in HSE06: 1, the nearest within 0.003 meV of the lowest
in the hybrid's run of the rival, some moments turned over or changed size, so its difference can't be relied on to rank these two orders

Classical Monte Carlo on the fitted couplings, without anisotropy, polymorph F1. Those that aren't determined keep the damped fit's own values. The order parameter m is the root of the spins' share in their strongest wavevector, and the other columns are the largest cell's. χ is from the net moment's mean square with nothing subtracted, so in a cell with a net moment it grows with the cell
T (K)   m, 384 spins  m, 1440 spins  m, 4480 spins  C (k_B a spin)  χ (μB/T a spin)  net moment / saturation  wavevector
0.0214  0.871         0.872          0.875          0.77            1.44e+05         0.449                    0 0 0
0.0283  0.822         0.829          0.829          1.11            9.74e+04         0.426                    0 0 0
0.0376  0.747         0.770          0.771          1.02            6.35e+04         0.396                    0 0 0
0.0499  0.610         0.655          0.659          1.36            3.51e+04         0.339                    0 0 0
0.0662  0.485         0.471          0.395          1.26            9.59e+03         0.203                    0 0 0
0.0879  0.371         0.247          0.159          1.13            310              0.039                    0 0.1 0.125
0.117   0.326         0.189          0.115          0.88            97.7             0.025                    0 0 0.125
0.155   0.277         0.158          0.096          0.85            40.6             0.019                    0 0.1 0.125

Peaks in that Monte Carlo, polymorph F1
spins  peak of m's variance (K)  maximum of smoothed C (K)  its height (k_B a spin)
384    0.05                      0.00641                    1.21
1440   0.07                      0.0879                     1.37
4480   0.07                      0.0662                     1.28
peak of m's variance for 8 sets of couplings drawn from the fit's errors, each cooled through half as many temperatures, 384 spins (K): 0.06, 0.02, 0.11, 0.09, 0.08, 0.11, 0.11, 0.13
their standard deviation (K): 0.04
m at the lowest temperature (0.00641 K), from the smallest cell to the largest: 0.965, 0.965, 0.964
the largest cell's strongest wavevector at the 34 temperatures below the peak: 0 0 0 at 34
its highest m there: 0.964

The lowest order after its own relaxation in r²SCAN+U+D4, polymorph F1
state         atoms  volume (Å³ an atom)  space group  E (eV)         gap (eV)  moments (μB)
lowest order  36     15.685               P-1          -119487.79877  2.531     Pr +1.90,+1.90 Tb -5.90,-5.90



Our DFT code, the run with spin–orbit coupling, polymorph F1. Fully relativistic potentials give this energy a zero of its own.
  R²SCAN+U gives a shell that isn't half full too little orbital moment, in an f shell by several times, so its orbital and total
  moments here are unreliable
Magnetization: |M| = 11.9248 μB,  M = (-11.9248, -0.0006, -0.0003) μB
E sigma→0 (E₀):  -119313.267348 eV
--- Hubbard shell moments (per corrected site; Tr N in electrons; μ in μ_B) ---
  shell 0 (Pr): Tr N=2.1870  μ_S=(-1.9530, -0.0009, +0.0002)  μ_L=(+0.4188, +0.0178, -0.0026)  μ=(-1.5343, +0.0169, -0.0024)
  shell 1 (Pr): Tr N=2.1870  μ_S=(+1.9530, +0.0009, -0.0001)  μ_L=(-0.4185, -0.0180, +0.0025)  μ=(+1.5345, -0.0171, +0.0023)
  shell 2 (Tb): Tr N=8.0141  μ_S=(-5.8667, -0.0002, -0.0001)  μ_L=(-0.4025, -0.0029, +0.0003)  μ=(-6.2693, -0.0031, +0.0002)
  shell 3 (Tb): Tr N=8.0141  μ_S=(-5.8667, -0.0002, -0.0001)  μ_L=(-0.4025, -0.0029, +0.0003)  μ=(-6.2692, -0.0031, +0.0002)

Our DFT code, high-frequency dielectric response in HSE06, polymorph F1
The run left the spins that it started with, so it sets no share of exact exchange, and the final method is HSE06+D4.

On the structure relaxed in HSE06+D4, polymorph F1 (36 atoms, P-1, 15.855 Å³ an atom). The gaps are between the points of a coarse k-mesh, and so are upper limits
method and order          E (eV)         gap (eV)  net moment (μB)  moments (μB)
HSE06+D4, lowest order    -119350.98478  5.205     -8.0             Pr +1.90,+1.90 Tb -5.89,-5.89
HSE06+D4, parallel spins  -119350.98469  5.206     16.0             Pr +1.89,+1.89 Tb +5.89,+5.89

The lowest order's own cell after that relaxation, and its moments over 0.3 μB, polymorph F1
a =   5.7328   0.0019   0.0013  (Å; length 5.733)
b =   0.0158   9.1514   0.0177  (Å; length 9.151)
c =   0.0174   3.3682  10.8863  (Å; length 11.395)
element  fractional position   moment (μB)
Pr       0.2436 0.5797 0.7341  +1.90
Pr       0.7570 0.4211 0.2654  +1.90
Tb       0.2584 0.0792 0.2338  -5.89
Tb       0.7422 0.9216 0.7657  -5.89

Starting structure, polymorph F2 (state S18), from a relaxation in r²SCAN+rVV10 that was later run again
atoms  volume (Å³ an atom)
36     13.775

Our DFT code, linear response in r²SCAN+U, polymorph F2, in a first state, with U in = Pr 4.0 eV, Tb 4.0 eV, cell repeated 2×1×1
Crystal: 72 atoms, lattice volume = 991.831 Å³
Pr (atom 28 and its equivalents): n₀ = 2.1414, χ₀ = -0.0351 eV⁻¹, χ = -0.0334 eV⁻¹, U = 1.474 eV
Pr (atom 29 and its equivalents): n₀ = 2.1414, χ₀ = -0.0351 eV⁻¹, χ = -0.0334 eV⁻¹, U = 1.474 eV
Tb (atom 30 and its equivalents): n₀ = 8.0113, χ₀ = -0.0141 eV⁻¹, χ = -0.0139 eV⁻¹, U = 1.048 eV
Tb (atom 31 and its equivalents): n₀ = 8.0113, χ₀ = -0.0141 eV⁻¹, χ = -0.0139 eV⁻¹, U = 1.047 eV

Mean energy of the shell's filled levels (eV), polymorph F2, and the U at which r²SCAN+U meets HSE06: U in + (HSE06 − at U in) / (at U in + 1 − at U in)
element  measured from                      HSE06  at U in  at U in + 1  U (eV)
Pr       the mean of the filled F p levels  3.66   2.321    1.803        1.42
Tb       the mean of the filled F p levels  0.042  -0.685   -1.233       2.67

Our DFT code, linear response in r²SCAN+U, polymorph F2, in the lowest state of the search below, with U in = Pr 1.42 eV, Tb 2.67 eV, cell repeated 2×1×1
Crystal: 72 atoms, lattice volume = 991.831 Å³
The response gave no U.

Mean energy of the shell's filled levels (eV), polymorph F2, and the U at which r²SCAN+U meets HSE06: U in + (HSE06 − at U in) / (at U in + 1 − at U in)
element  measured from                      HSE06  at U in  at U in + 1  U (eV)
Pr       the mean of the filled F p levels  3.669  3.662    3.142        1.41
Tb       the mean of the filled F p levels  0.042  0.054    -0.501       2.69

U by element, polymorph F2. The U used comes from the state before the last search, as the mean over that element's sites, and the last column is how far it moves when recalculated in that search's lowest state
element  U used (eV)  from              change (eV)
Pr       1.42         matched to HSE06  -0.01
Tb       2.67         matched to HSE06  0.02

Occupation-matrix control in r²SCAN+U, polymorph F2, Pr with 2 electrons: 37 of 37 starts converged, and the lowest 12 end within 1 meV an ion of each other.
  
above lowest (eV an ion)  gap (eV)  moments (μB)
0.0000                    2.47      Pr +1.91,+1.91 Tb +5.90,+5.90

Occupation-matrix control in r²SCAN+U, polymorph F2, Tb with 8 electrons: 11 of 11 starts converged (its two orbital bases give 11 distinct high-spin fillings), and the lowest 10 are listed.
  
start                                                       above lowest (eV an ion)  gap (eV)  moments (μB)
↑ x3 y3 z3 x(y2-z2) y(z2-x2) z(x2-y2) xyz, ↓ y3             0.0000                    2.47      Pr +1.91,+1.91 Tb +5.90,+5.90
↑ x3 y3 z3 x(y2-z2) y(z2-x2) z(x2-y2) xyz, ↓ xyz            0.0000                    2.47      Pr +1.91,+1.91 Tb +5.90,+5.90
↑ x3 y3 z3 x(y2-z2) y(z2-x2) z(x2-y2) xyz, ↓ z3             0.0028                    2.44      Pr +1.91,+1.91 Tb +5.90,+5.90
↑ x3 y3 z3 x(y2-z2) y(z2-x2) z(x2-y2) xyz, ↓ x3             0.0107                    2.43      Pr +1.91,+1.90 Tb +5.90,+5.90
↑ x3 y3 z3 x(y2-z2) y(z2-x2) z(x2-y2) xyz, ↓ x(y2-z2)       0.0412                    2.42      Pr +1.91,+1.91 Tb +5.90,+5.90
↑ z3 xz2 yz2 z(x2-y2) xyz x(x2-3y2) y(3x2-y2), ↓ xz2        0.0421                    2.41      Pr +1.91,+1.91 Tb +5.90,+5.90
↑ x3 y3 z3 x(y2-z2) y(z2-x2) z(x2-y2) xyz, ↓ z(x2-y2)       0.2936                    2.04      Pr +1.91,-0.00 Tb -5.90,+5.90
↑ x3 y3 z3 x(y2-z2) y(z2-x2) z(x2-y2) xyz, ↓ y(z2-x2)       0.2937                    2.04      Pr +1.91,-0.00 Tb +5.90,+5.90
↑ z3 xz2 yz2 z(x2-y2) xyz x(x2-3y2) y(3x2-y2), ↓ y(3x2-y2)  1.4502                    2.47      Pr -1.91,-1.91 Tb +0.00,+5.90
↑ z3 xz2 yz2 z(x2-y2) xyz x(x2-3y2) y(3x2-y2), ↓ x(x2-3y2)  1.6128                    2.22      Pr -1.91,+1.90 Tb +1.97,-5.90

U-ramping in r²SCAN+U, polymorph F2
share of U  E (eV)         gap (eV)
0           -119483.85754  0.462
0.1         -119486.68498  0.663
0.2         -119486.5906   0.847
0.4         -119485.90012  1.219
0.6         -119486.32986  1.663
0.8         -119486.20059  2.066
1           -119486.07527  2.452

The routes to the ground state at that U, polymorph F2. Each is named for its start, which the run is free to leave. The fillings tried have the nominal charge's count of electrons, or one within an electron of it. Where none of them beat the state that the search began with, an element's lowest filling is that state's
route                          E (eV)         gap (eV)  moments (μB)
lowest of all                  -119486.10039  2.466     Pr +1.91,+1.91 Tb +5.90,+5.90
each element's lowest filling  -119486.10026  2.465     Pr +1.91,+1.91 Tb +5.90,+5.90
Our code's search              -119486.07549  2.452     Pr -1.90,-1.90 Tb +5.90,+5.90
U-ramping                      -119486.07527  2.452     Pr +1.90,-1.90 Tb +5.90,+5.90

Unlike fillings after relaxation of the cell and atoms in r²SCAN+U+D4, polymorph F2. The spin orders are calculated on filling 1
state      atoms  volume (Å³ an atom)  space group  E (eV)         gap (eV)  moments (μB)
filling 1  36     14.028               C2           -119487.75254  2.512     Pr +1.90,+1.90 Tb +5.90,+5.90
filling 2  36     14.035               C2           -119487.72979  2.507     Pr -1.90,+1.90 Tb +5.90,+5.90
filling 3  36     14.017               C2           -119487.73893  2.496     Pr +1.90,+1.90 Tb +5.90,+5.90

The same in HSE06+D4, polymorph F2
state      E (eV)         gap (eV)  moments (μB)
filling 1  -119350.50174  5.166     Pr +1.90,+1.90 Tb +5.90,+5.90
filling 2  -119350.48522  5.15      Pr +1.90,+1.90 Tb +5.90,+5.90

The primitive cell to which the supercells and wavevectors below refer, and its spins, polymorph F2
a =   0.0003  -5.4128   0.0002  (Å; length 5.413)
b =  -9.5510   2.7069  -0.0023  (Å; length 9.927)
c =  -1.7343   2.7068  -9.7691  (Å; length 10.284)
element  fractional position   moment (μB)
Pr       0.9284 0.0313 0.7630  +1.90
Pr       0.1343 0.9682 0.2376  +1.90
Tb       0.8604 0.5295 0.2615  +5.91
Tb       0.0696 0.4701 0.7390  +5.91

Collinear spin orders in r²SCAN+U, polymorph F2, with the occupation matrices held (which in tests changed such energies by up to about a third): the lowest 14 of 27, each against parallel spins in its own supercell (rows of the matrix on the primitive cell)
supercell    spins     above parallel (meV a primitive cell)  gap (eV)
100/020/001  ududdudu  -0.012                                 2.51
100/010/002  ududdudu  -0.010                                 2.51
100/010/001  uuud      -0.010                                 2.51
100/011/002  uuuddddu  -0.006                                 2.51
100/011/002  ududdudu  -0.006                                 2.52
101/010/002  uuuuuudd  -0.003                                 2.51
100/010/001  uudd      -0.003                                 2.51
100/011/002  uudddduu  -0.001                                 2.51
101/010/002  uuudddud  0.001                                  2.52
100/011/002  uuuudddd  0.003                                  2.51
100/010/001  udud      0.004                                  2.52
101/010/002  uuuudddd  0.004                                  2.52
100/011/002  udduduud  0.005                                  2.52
100/010/001  uddu      0.005                                  2.52

The order that is called the lowest from here on, polymorph F2
uuuu in 100/010/001
It lies 0.012 meV a primitive cell above ududdudu in 100/020/001, and is taken because a near-tie goes to the earlier supercell in a fixed list, and to parallel spins.

Heisenberg fit, E = −Σ J s·s′ over pairs of unit spins within 7.0 Å, polymorph F2: 27 orders, rms energy 0.012 meV, rms miss of an order that is left out 0.002 meV
pair   distance (Å)  pairs a cell  J (meV)  error (meV)
Pr–Pr  4.64–4.64     1             0.005    0.000
Pr–Pr  5.41–5.41     2             0.002    0.000
Pr–Pr  6.00–6.00     2             0.001    0.000
Pr–Tb  4.17–4.17     2             -0.001   0.000
Pr–Tb  5.89–5.90     2             0.001    0.000
Pr–Tb  6.22–6.22     2             -0.000   0.000
Pr–Tb  6.26–6.27     4             0.000    0.000
Pr–Tb  6.54–6.54     2             -0.000   0.000
Tb–Tb  4.67–4.67     1             -0.004   0.000
Tb–Tb  5.41–5.41     2             0.002    0.000
Tb–Tb  5.96–5.96     2             0.000    0.000

Our DFT code, HSE06, polymorph F2, the lowest order, run in supercell 100/010/001
Crystal: 36 atoms, lattice volume = 505.006 Å³
Magnetization: 16.0000 μB (190.0000 up, 174.0000 down)
Absolute magnetization: 16.1273 μB (∫|ρ↑−ρ↓|, with the PAW one-centre terms)
E sigma→0 (E₀):  -119347.116593 eV

Our DFT code, HSE06, polymorph F2, a rival (uuud in 100/010/001), run in supercell 100/010/001
Crystal: 36 atoms, lattice volume = 505.006 Å³
Magnetization: 4.0000 μB (184.0000 up, 180.0000 down)
Absolute magnetization: 16.1272 μB (∫|ρ↑−ρ↓|, with the PAW one-centre terms)
E sigma→0 (E₀):  -119347.116606 eV

That rival above the lowest order, polymorph F2. It is the closest among the orders that fit one supercell with the lowest, kept their moments before the hybrid and differ from it in the fitted pairs' alignments. The hybrid's difference is rounded to a hundredth of a meV
functional  meV a primitive cell
r²SCAN+U    -0.010
HSE06       -0.010
other orders that lie below that rival in r²SCAN+U and weren't run in HSE06: 2, the nearest within 0.010 meV of the lowest

No Monte Carlo for polymorph F2, as the fit doesn't determine the couplings: the orders' rms energy is under a tenth of a meV
range of the orders' energies, a spin, over k_B (K): 0.109

The lowest order after its own relaxation in r²SCAN+U+D4, polymorph F2
state         atoms  volume (Å³ an atom)  space group  E (eV)         gap (eV)  moments (μB)
lowest order  36     14.028               C2           -119487.75252  2.513     Pr +1.90,+1.90 Tb +5.90,+5.90



Our DFT code, the run with spin–orbit coupling, polymorph F2. Fully relativistic potentials give this energy a zero of its own.
  R²SCAN+U gives a shell that isn't half full too little orbital moment, in an f shell by several times, so its orbital and total
  moments here are unreliable
Magnetization: |M| = 7.9755 μB,  M = (+7.9755, +0.0026, -0.0057) μB
E sigma→0 (E₀):  -119309.906254 eV
--- Hubbard shell moments (per corrected site; Tr N in electrons; μ in μ_B) ---
  shell 0 (Pr): Tr N=2.1919  μ_S=(+1.9546, +0.0006, +0.0008)  μ_L=(-0.4158, -0.0080, -0.0046)  μ=(+1.5388, -0.0074, -0.0038)
  shell 1 (Pr): Tr N=2.1919  μ_S=(+1.9546, -0.0006, +0.0008)  μ_L=(-0.4158, +0.0081, -0.0046)  μ=(+1.5388, +0.0075, -0.0038)
  shell 2 (Tb): Tr N=8.0165  μ_S=(+5.8654, +0.0001, -0.0005)  μ_L=(+0.3985, +0.0017, -0.0062)  μ=(+6.2639, +0.0019, -0.0066)
  shell 3 (Tb): Tr N=8.0332  μ_S=(-1.9369, +0.0020, -0.0062)  μ_L=(-0.1508, +0.0498, -0.0336)  μ=(-2.0877, +0.0518, -0.0398)

Our DFT code, high-frequency dielectric tensor by linear response in HSE06, polymorph F2, and the hybrid's share of exact exchange
  2.331    0.000   -0.034
  0.000    2.348   -0.001
 -0.034   -0.000    2.339
3 / trace = 3 / 7.018 = 0.427

On the structure relaxed in r2SCAN+EpsX+D4, polymorph F2 (36 atoms, C2, 13.809 Å³ an atom). The gaps are between the points of a coarse k-mesh, and so are upper limits
method and order              E (eV)         gap (eV)  net moment (μB)  moments (μB)
r2SCAN+EpsX+D4, lowest order  -119430.31316  9.926     16.0             Pr +1.91,+1.91 Tb +5.93,+5.93
HSE06+D4, lowest order        -119350.42173  5.163     16.0             Pr +1.90,+1.90 Tb +5.90,+5.90

The lowest order's own cell after that relaxation, and its moments over 0.3 μB, polymorph F2
a =   0.0002  -5.3774   0.0001  (Å; length 5.377)
b =  -9.5002   2.6891   0.0081  (Å; length 9.873)
c =  -1.7144   2.6890  -9.7296  (Å; length 10.239)
element  fractional position   moment (μB)
Pr       0.9282 0.0311 0.7629  +1.91
Pr       0.1344 0.9685 0.2377  +1.91
Tb       0.8604 0.5294 0.2615  +5.93
Tb       0.0696 0.4701 0.7390  +5.93

Starting structure, polymorph S110 (state S179), as r²SCAN+rVV10 relaxed it
atoms  volume (Å³ an atom)
36     15.388

Our DFT code, linear response in r²SCAN+U, polymorph S110, in a first state, with U in = Pr 4.0 eV, Tb 4.0 eV, cell repeated 2×1×1
Crystal: 72 atoms, lattice volume = 1107.931 Å³
Pr (atom 28 and its equivalents): n₀ = 2.1434, χ₀ = -0.0355 eV⁻¹, χ = -0.0338 eV⁻¹, U = 1.424 eV
Pr (atom 29 and its equivalents): n₀ = 2.1439, χ₀ = -0.0351 eV⁻¹, χ = -0.0334 eV⁻¹, U = 1.448 eV
Tb (atom 30 and its equivalents): n₀ = 8.0099, χ₀ = -0.0137 eV⁻¹, χ = -0.0135 eV⁻¹, U = 1.135 eV
Tb (atom 31 and its equivalents): n₀ = 8.0099, χ₀ = -0.0137 eV⁻¹, χ = -0.0135 eV⁻¹, U = 1.141 eV

Mean energy of the shell's filled levels (eV), polymorph S110, and the U at which r²SCAN+U meets HSE06: U in + (HSE06 − at U in) / (at U in + 1 − at U in)
element  measured from                      HSE06  at U in  at U in + 1  U (eV)
Pr       the mean of the filled F p levels  4.067  2.782    2.272        1.48
Tb       the mean of the filled F p levels  0.229  -0.489   -1.035       2.69

Our DFT code, linear response in r²SCAN+U, polymorph S110, in the lowest state of the search below, with U in = Pr 1.48 eV, Tb 2.69 eV, cell repeated 2×1×1
Crystal: 72 atoms, lattice volume = 1107.931 Å³
Pr (atom 28 and its equivalents): n₀ = 2.1839, χ₀ = -0.0500 eV⁻¹, χ = -0.0455 eV⁻¹, U = 1.976 eV
Pr (atom 29 and its equivalents): n₀ = 2.1842, χ₀ = -0.0500 eV⁻¹, χ = -0.0455 eV⁻¹, U = 1.973 eV
Tb (atom 30 and its equivalents): n₀ = 8.0157, χ₀ = -0.0162 eV⁻¹, χ = -0.0160 eV⁻¹, U = 0.872 eV
Tb (atom 31 and its equivalents): n₀ = 8.0157, χ₀ = -0.0162 eV⁻¹, χ = -0.0160 eV⁻¹, U = 0.872 eV

Mean energy of the shell's filled levels (eV), polymorph S110, and the U at which r²SCAN+U meets HSE06: U in + (HSE06 − at U in) / (at U in + 1 − at U in)
element  measured from                      HSE06  at U in  at U in + 1  U (eV)
Tb       the mean of the filled F p levels  0.233  0.229    -0.325       2.68

U by element, polymorph S110. The U used comes from the state before the last search, as the mean over that element's sites, and the last column is how far it moves when recalculated in that search's lowest state
element  U used (eV)  from              change (eV)
Pr       1.48         matched to HSE06  0.49
Tb       2.69         matched to HSE06  -0.01
Pr's change is to a value by linear response, so it mixes two definitions of U

Occupation-matrix control in r²SCAN+U, polymorph S110, Pr with 2 electrons: 37 of 37 starts converged, and the lowest 10 end within 1 meV an ion of each other.
  
above lowest (eV an ion)  gap (eV)  moments (μB)
0.0000                    2.58      Pr -1.90,-1.90 Tb +5.89,+5.89

Occupation-matrix control in r²SCAN+U, polymorph S110, Tb with 8 electrons: 11 of 11 starts converged (its two orbital bases give 11 distinct high-spin fillings), and the lowest 10 are listed.
  
start                                                       above lowest (eV an ion)  gap (eV)  moments (μB)
↑ z3 xz2 yz2 z(x2-y2) xyz x(x2-3y2) y(3x2-y2), ↓ xz2        0.0000                    2.60      Pr +1.90,+1.90 Tb +5.89,+5.89
↑ z3 xz2 yz2 z(x2-y2) xyz x(x2-3y2) y(3x2-y2), ↓ yz2        0.0014                    2.59      Pr +1.90,+1.90 Tb +5.89,+5.89
↑ x3 y3 z3 x(y2-z2) y(z2-x2) z(x2-y2) xyz, ↓ y(z2-x2)       0.0024                    2.60      Pr +1.90,+1.90 Tb +5.89,+5.89
↑ x3 y3 z3 x(y2-z2) y(z2-x2) z(x2-y2) xyz, ↓ x(y2-z2)       0.0506                    2.53      Pr +1.90,+1.90 Tb +5.89,+5.89
↑ x3 y3 z3 x(y2-z2) y(z2-x2) z(x2-y2) xyz, ↓ z(x2-y2)       0.0884                    2.49      Pr +1.90,+1.90 Tb +5.89,+5.89
↑ x3 y3 z3 x(y2-z2) y(z2-x2) z(x2-y2) xyz, ↓ xyz            0.1099                    2.45      Pr +1.90,+1.90 Tb +5.89,+5.89
↑ x3 y3 z3 x(y2-z2) y(z2-x2) z(x2-y2) xyz, ↓ y3             0.1143                    2.14      Pr +1.90,+1.90 Tb +5.89,+5.89
↑ x3 y3 z3 x(y2-z2) y(z2-x2) z(x2-y2) xyz, ↓ z3             0.2041                    2.16      Pr +1.90,+1.90 Tb +5.89,+5.89
↑ x3 y3 z3 x(y2-z2) y(z2-x2) z(x2-y2) xyz, ↓ x3             0.2152                    2.16      Pr +1.90,+1.90 Tb +5.89,+5.89
↑ z3 xz2 yz2 z(x2-y2) xyz x(x2-3y2) y(3x2-y2), ↓ x(x2-3y2)  0.2677                    2.09      Pr +1.90,+1.90 Tb +5.89,+5.89

U-ramping in r²SCAN+U, polymorph S110
share of U  E (eV)         gap (eV)
0           -119483.77212  0.132
0.1         -119483.69303  0.155
0.2         -119486.81275  0.988
0.4         -119486.67179  1.384
0.6         -119486.52939  1.785
0.8         -119486.37095  2.182
1           -119486.24376  2.56

The routes to the ground state at that U, polymorph S110. Each is named for its start, which the run is free to leave. The fillings tried have the nominal charge's count of electrons, or one within an electron of it. Where none of them beat the state that the search began with, an element's lowest filling is that state's
route                          E (eV)         gap (eV)  moments (μB)
lowest of all                  -119486.27549  2.583     Pr -1.90,-1.90 Tb +5.89,+5.89
each element's lowest filling  -119486.27515  2.591     Pr +1.90,+1.90 Tb +5.89,+5.89
Our code's search              -119486.27539  2.582     Pr -1.90,-1.90 Tb +5.89,+5.89
U-ramping                      -119486.24376  2.56      Pr +1.90,-1.90 Tb +5.89,-5.89

Unlike fillings after relaxation of the cell and atoms in r²SCAN+U+D4, polymorph S110. The spin orders are calculated on filling 3
state      atoms  volume (Å³ an atom)  space group  E (eV)         gap (eV)  moments (μB)
filling 1  36     15.683               P-1          -119487.77497  2.615     Pr +1.90,+1.90 Tb +5.90,+5.90
filling 2  36     15.662               P-1          -119487.75183  2.608     Pr +1.90,+1.90 Tb +5.90,+5.90
filling 3  36     15.682               P-1          -119487.77499  2.616     Pr +1.90,+1.90 Tb +5.90,+5.90

The same in HSE06+D4, polymorph S110
state      E (eV)         gap (eV)  moments (μB)
filling 3  -119350.5368   4.848     Pr +1.90,-0.00 Tb +5.89,+5.89
filling 2  -119350.93807  5.19      Pr +1.90,+1.90 Tb +5.89,+5.89

The primitive cell to which the supercells and wavevectors below refer, and its spins, polymorph S110
a =   5.6819  -0.0784  -0.0362  (Å; length 5.683)
b =   0.1126   9.1342   0.0852  (Å; length 9.135)
c =   0.1004   3.2457  10.9061  (Å; length 11.379)
element  fractional position   moment (μB)
Pr       0.2427 0.4345 0.2616  +1.90
Pr       0.7579 0.5932 0.7306  +1.90
Tb       0.2591 0.9350 0.7620  +5.90
Tb       0.7415 0.0928 0.2303  +5.90

Collinear spin orders in r²SCAN+U, polymorph S110, with the occupation matrices held (which in tests changed such energies by up to about a third): the lowest 14 of 29, each against parallel spins in its own supercell (rows of the matrix on the primitive cell)
supercell    spins     above parallel (meV a primitive cell)  gap (eV)
100/010/001  uudd      -0.304                                 2.61
100/010/002  ududdudu  -0.302                                 2.62
100/010/002  uudddduu  -0.302                                 2.62
100/020/001  uudddduu  -0.302                                 2.61
100/011/002  ududdudu  -0.301                                 2.62
100/010/001  udud      -0.296                                 2.62
100/011/002  uudddduu  -0.296                                 2.62
100/020/001  ududdudu  -0.296                                 2.62
110/020/001  ududdudu  -0.203                                 2.62
200/010/001  uudddduu  -0.201                                 2.62
101/010/002  ududdudu  -0.200                                 2.62
100/010/001  uuud      -0.154                                 2.61
100/011/002  uduududd  -0.152                                 2.62
110/020/001  uuuduudu  -0.151                                 2.61

The order that is called the lowest from here on, polymorph S110
uudd in 100/010/001

Orders of polymorph S110 that are left out of that ranking and of the fit
supercell    spins     above parallel (meV a primitive cell)  why
101/011/002  ududdudu  -1985.186                              The parallel start in this cell ended well above those in other cells.
101/011/002  uudddduu  -1985.192                              The parallel start in this cell ended well above those in other cells.
101/011/002  uuuuuddd  -1985.108                              The parallel start in this cell ended well above those in other cells.
101/011/002  uduududu  -1985.162                              The parallel start in this cell ended well above those in other cells.
101/011/002  udduduud  -1985.083                              The parallel start in this cell ended well above those in other cells.


Our DFT code, HSE06, polymorph S110, the lowest order, run in supercell 100/010/001
Crystal: 36 atoms, lattice volume = 564.569 Å³
Magnetization: -12.0000 μB (176.0000 up, 188.0000 down)
Absolute magnetization: 16.1191 μB (∫|ρ↑−ρ↓|, with the PAW one-centre terms)
E sigma→0 (E₀):  -119347.949354 eV

Our DFT code, HSE06, polymorph S110, a rival (udud in 100/010/001), run in supercell 100/010/001
Crystal: 36 atoms, lattice volume = 564.569 Å³
Magnetization: 0.0000 μB (182.0000 up, 182.0000 down)
Absolute magnetization: 16.1187 μB (∫|ρ↑−ρ↓|, with the PAW one-centre terms)
E sigma→0 (E₀):  -119347.949390 eV

That rival above the lowest order, polymorph S110. It is the closest among the orders that fit one supercell with the lowest, kept their moments before the hybrid and differ from it in the fitted pairs' alignments. The hybrid's difference is rounded to a hundredth of a meV
functional  meV a primitive cell
r²SCAN+U    0.007
HSE06       -0.040
other orders that lie below that rival in r²SCAN+U and weren't run in HSE06: 4, the nearest within 0.001 meV of the lowest
in the hybrid's run of the lowest order, some moments turned over or changed size, so its difference can't be relied on to rank these two orders

Classical Monte Carlo on the fitted couplings, without anisotropy, polymorph S110. The order parameter m is the root of the spins' share in their strongest wavevector, and the other columns are the largest cell's. χ is from the net moment's mean square with nothing subtracted, so in a cell with a net moment it grows with the cell
T (K)   m, 384 spins  m, 1440 spins  m, 4480 spins  C (k_B a spin)  χ (μB/T a spin)  net moment / saturation  wavevector
0.0186  0.865         0.871          0.867          0.99            1.61e+05         0.443                    0 0 0
0.0247  0.823         0.830          0.822          0.89            1.09e+05         0.420                    0 0 0
0.0328  0.749         0.769          0.752          1.11            6.84e+04         0.384                    0 0 0
0.0435  0.615         0.672          0.648          0.88            3.82e+04         0.330                    0 0 0
0.0578  0.433         0.487          0.317          1.19            5.43e+03         0.133                    0 0 0.125
0.0767  0.381         0.251          0.161          1.01            354              0.039                    0 0.1 0
0.102   0.335         0.196          0.122          1.04            118              0.026                    0 0.1 0.75
0.135   0.298         0.167          0.103          0.92            45               0.018                    0 0 0.125

Peaks in that Monte Carlo, polymorph S110
spins  peak of m's variance (K)  maximum of smoothed C (K)  its height (k_B a spin)
384    0.05                      0.0538                     1.19
1440   0.05                      0.102                      1.24
4480   0.06                      0.062                      1.30
peak of m's variance for 8 sets of couplings drawn from the fit's errors, each cooled through half as many temperatures, 384 spins (K): 0.18, 0.06, 0.15, 0.11, 0.14, 0.14, 0.12, 0.12
their standard deviation (K): 0.03
m at the lowest temperature (0.00743 K), from the smallest cell to the largest: 0.951, 0.952, 0.947
the largest cell's strongest wavevector at the 30 temperatures below the peak: 0 0 0 at 29; 0 0 0.125 at 1
its highest m there: 0.947

The lowest order after its own relaxation in r²SCAN+U+D4, polymorph S110
state         atoms  volume (Å³ an atom)  space group  E (eV)        gap (eV)  moments (μB)
lowest order  36     15.682               P-1          -119487.7753  2.614     Pr +1.90,+1.90 Tb -5.90,-5.90



Our DFT code, the run with spin–orbit coupling, polymorph S110. Fully relativistic potentials give this energy a zero of its own.
  R²SCAN+U gives a shell that isn't half full too little orbital moment, in an f shell by several times, so its orbital and total
  moments here are unreliable
Magnetization: |M| = 3.9745 μB,  M = (+3.9745, -0.0017, +0.0005) μB
E sigma→0 (E₀):  -119313.244095 eV
--- Hubbard shell moments (per corrected site; Tr N in electrons; μ in μ_B) ---
  shell 0 (Pr): Tr N=2.1853  μ_S=(+1.9531, -0.0009, +0.0002)  μ_L=(-0.4186, +0.0186, -0.0027)  μ=(+1.5345, +0.0177, -0.0026)
  shell 1 (Pr): Tr N=2.1853  μ_S=(+1.9531, -0.0009, +0.0002)  μ_L=(-0.4185, +0.0187, -0.0028)  μ=(+1.5345, +0.0178, -0.0026)
  shell 2 (Tb): Tr N=8.0140  μ_S=(-5.8669, +0.0002, +0.0002)  μ_L=(-0.4024, +0.0029, +0.0001)  μ=(-6.2693, +0.0032, +0.0003)
  shell 3 (Tb): Tr N=8.0140  μ_S=(+5.8669, -0.0002, -0.0001)  μ_L=(+0.4025, -0.0028, +0.0003)  μ=(+6.2694, -0.0030, +0.0002)

Our DFT code, high-frequency dielectric response in HSE06, polymorph S110
The run left the spins that it started with, so it sets no share of exact exchange, and the final method is HSE06+D4.

On the structure relaxed in HSE06+D4, polymorph S110 (36 atoms, P-1, 15.861 Å³ an atom). The gaps are between the points of a coarse k-mesh, and so are upper limits
method and order          E (eV)        gap (eV)  net moment (μB)  moments (μB)
HSE06+D4, lowest order    -119350.9845  5.203     -8.0             Pr +1.89,+1.90 Tb -5.89,-5.89
HSE06+D4, parallel spins  -119350.9844  5.204     16.0             Pr +1.89,+1.89 Tb +5.89,+5.89
runs in which some moments turned over or changed size, to under a third, and which so ended in another state than they started in: that relaxation

The lowest order's own cell after that relaxation, and its moments over 0.3 μB, polymorph S110. Some moments turned over or were lost in that relaxation, so this is no longer the lowest order
a =   5.7386  -0.0804  -0.0375  (Å; length 5.739)
b =   0.1109   9.1469   0.1020  (Å; length 9.148)
c =   0.0981   3.2702  10.9124  (Å; length 11.392)
element  fractional position   moment (μB)
Pr       0.7571 0.5932 0.7305  +1.90
Tb       0.2583 0.9350 0.7621  -5.89
Tb       0.7423 0.0927 0.2301  -5.89
